# HSE06 under pressure for F1-1: Sc2SnI8

Its self-consistent runs, the preliminary ones and those for corrections included. Energies and band edges depend on the cutoff and k-points, and different programs and functionals share no zero. A gap that is reported also takes in k-points off these meshes
| Program | Functional | Cutoff (eV) | Cell | Å³/atom | k-points | Energy (eV) | Band edges on its mesh (eV) | Pressure (GPa) | Largest force (eV/Å) |
| --- | --- | --- | --- | --- | --- | --- | --- | --- | --- |
| Our DFT code | r2scan+rvv10 | 500 | Sc4Sn2I16 | 39.310 | 31 | −141073.82604 | 5.1182 7.0264 | −0.114 | 0.0006 |
| Our DFT code | r2scan+rvv10 | 500 | Sc4Sn2I16 | 39.705 | 31 | −141073.81209 | 4.9786 6.9167 | −0.259 | 0.0008 |
| Our DFT code | r2scan+rvv10 | 500 | Sc4Sn2I16 | 39.705 | 31 | −141073.81523 | 4.9937 6.9104 | −0.211 | 0.0004 |
| Our DFT code | r2scan+rvv10 | 500 | Sc4Sn2I16 | 39.705 | 31 | −141073.81080 | 4.9742 6.9165 | −0.264 | 0.0005 |
| Our DFT code | r2scan+rvv10 | 500 | Sc4Sn2I16 | 39.310 | 31 | −141073.82297 | 5.1271 7.0234 | −0.087 | 0.0010 |
| Our DFT code | r2scan+rvv10 | 500 | Sc4Sn2I16 | 39.310 | 31 | −141073.82186 | 5.1173 7.0250 | −0.111 | 0.0005 |
| Our DFT code | r2scan+rvv10 | 500 | Sc4Sn2I16 | 39.310 | 31 | −141073.82317 | 5.1157 7.0253 | −0.111 | 0.0010 |
| Our DFT code | r2scan+rvv10 | 500 | Sc4Sn2I16 | 38.532 | 31 | −141073.82356 | 5.3867 7.2582 | 0.159 | 0.0012 |
| Our DFT code | r2scan+rvv10 | 500 | Sc4Sn2I16 | 40.104 | 31 | −141073.80098 | 4.8555 6.8012 | −0.347 | 0.0013 |
| Our DFT code | r2scan+rvv10 | 500 | Sc4Sn2I16 | 38.532 | 31 | −141073.82360 | 5.3872 7.2579 | 0.160 | 0.0012 |
| Our DFT code | r2scan+rvv10 | 500 | Sc4Sn2I16 | 40.104 | 31 | −141073.80096 | 4.8550 6.8014 | −0.348 | 0.0013 |
| Our DFT code | hse06 | 500 | Sc4Sn2I16 | 39.310 | 4 | −140906.90441 | 4.8360 7.4897 |  |  |
| Our DFT code | r2scan+rvv10 | 500 | Sc4Sn2I16 | 38.532 | 7 | −141073.82411 | 5.3190 7.2685 |  |  |
| Our DFT code | r2scan+rvv10 | 500 | Sc4Sn2I16 | 39.310 | 7 | −141073.82659 | 5.0612 7.0394 |  |  |
| Our DFT code | r2scan+rvv10 | 500 | Sc4Sn2I16 | 40.104 | 7 | −141073.80153 | 4.8082 6.8165 |  |  |
| Our DFT code | hse06 | 500 | Sc4Sn2I16 | 38.532 | 4 | −140906.80011 | 5.0991 7.7158 |  |  |
| Our DFT code | hse06 | 500 | Sc4Sn2I16 | 39.310 | 4 | −140906.90728 | 4.8403 7.4909 |  |  |
| Our DFT code | hse06 | 500 | Sc4Sn2I16 | 40.104 | 4 | −140906.98906 | 4.5864 7.2695 |  |  |
